# Molecular dynamics: survival, melting and thermal motion: In2Ni3Si3, polymorph S9

The nominal charges in In2Ni3Si3 are In +3, Ni +2 and Si -4.

Heating polymorph S9 at 20 K/ps and zero pressure in the learned potential (384 atoms, classical nuclei, and no surface, so a crystal superheats); ± is the standard error over runs, or half the step between readings if larger; sliding layers or chains would also count as lost order and as flow
run   mean order stays under 0.25 (K)  all atoms flow (K)  run ended (K)
1     637                              1552                1711, flowing
2     796                              1512                1671, flowing
3     1313                             1552                1711, flowing
mean  915 ± 204                        1539 ± 20

A slab of the crystal beside its melt
no result: It lost its order well before it flowed.

Fixed temperatures, 50 ps each; ± is from five blocks; the enthalpy is from the crystal at rest; order is 1 at rest, and falls to 0 in a liquid but also where whole layers slide or groups turn; moves are over the last 40 ps, after settling; relaxed is the last frame at 0 K against the start
T set (K)  found (K)  enthalpy (meV/atom)  V (Å³/atom)     mean order  elements' order  atoms beyond 2 Å, 6 Å (%)  relaxed (meV/atom)
300        301        79.3 ± 0.8           15.262 ± 0.005  0.96        0.95 to 0.97     0, 0                       0.0
450        455        122.8 ± 1.2          15.567 ± 0.022  0.57        0.52 to 0.68     0, 0                       0.0
575        573        157.1 ± 1.5          15.774 ± 0.023  0.09        0.04 to 0.18     0, 0                       3.6
700        693        190.8 ± 0.8          15.906 ± 0.018  0.08        0.03 to 0.17     0, 0                       3.6
850        849        236.3 ± 0.5          16.096 ± 0.009  0.15        0.11 to 0.22     0, 0                       3.6

The runs that lost their order. Lost order needn't be melting: an element whose atoms stay, or that keeps a reflection well above chance (2/√atoms), is still ordered, as when groups turn or layers or chains slide. Its size is the Bragg amplitude per atom, at most 1, over three frames from the last fifth of the run, and only reflections over chance or 0.5 at rest are searched. Indices refer to the smallest cell (a, b, c = 3.76, 4.74, 13.63 Å; α, β, γ = 94°, 98°, 90°), whose axes needn't be the conventional cell's
T (K)  element  atoms  beyond 2 Å  beyond 6 Å  its strongest reflection  at rest  at the end  chance can give
575    Si       144    0           0           2 0 -1                    1.00     0.92        0.17
575    Ni       144    0           0           2 0 -1                    1.00     0.91        0.17
575    In       96     0           0           0 0 1                     0.78     0.76        0.20
700    Si       144    0           0           2 0 -1                    1.00     0.91        0.17
700    Ni       144    0           0           2 0 -1                    1.00     0.90        0.17
700    In       96     0           0           0 2 0                     0.50     0.77        0.20
850    Si       144    0           0           2 0 -1                    1.00     0.90        0.17
850    Ni       144    0           0           2 0 -1                    1.00     0.89        0.17
850    In       96     0           0           0 0 1                     0.78     0.75        0.20

Straight lines through the runs set at 300 and 450 K, against the temperatures found
volume expansion (10⁻⁶/K)  128 ± 10
heat capacity (k/atom)     3.28 ± 0.11

Motion with no defects put in: the thermal factor B at 300 K, which is 8π² times an atom's variance along one direction, among those that kept to one site; and the moves from start to end of 40 ps at 450 K; D is an upper limit where under two atoms went 6 Å
element  B (Å²)       atoms in B  atoms beyond 2 Å  beyond 6 Å  D (cm²/s)
Si       0.61 ± 0.01  144         0 of 144          0           not resolved
Ni       0.70 ± 0.01  144         0 of 144          0           not resolved
In       1.25 ± 0.03  96          0 of 96           0           not resolved

Wall time and hardware
Molecular dynamics (heating, fixed temperatures) in the learned potential, 384 atoms, 166284 configurations: 793 s on one NVIDIA H100 shared with up to 1 other run
